# Local structure and the atoms' vibrations: LiAgH2O2, polymorph F2

The nominal charges in LiAgH2O2 are Li +1, Ag +1, H +1 and O -2.

Local structure and the atoms' vibrations of polymorph F2: near contacts, from the learned potential's harmonic phonons
Polymorph F2 is an ensemble of orderings, and the values are those of ordering F2-1 (P1, 48 atoms) alone. It stands for 73% of the weight at 300 K, which is its own and that of any other orderings that weren't calculated and are assigned to it. It is periodic, so disorder among the sites isn't included.
| Pair | Contacts in the primitive cell | Mean length (Å) | Static variance (Å²) | Thermal σ² at 20 K (Å²) | At 300 K | Range of lengths (Å) | Range of σ² at 300 K |
| --- | --- | --- | --- | --- | --- | --- | --- |
| Li–H | 32 | 2.377 | 0.0058 | 0.0213 | 0.0260 | 2.219 to 2.487 | 0.0224 to 0.0303 |
| H–O | 16 | 0.968 | 0.0000 | 0.0048 | 0.0048 | 0.967 to 0.970 | 0.0048 to 0.0049 |
| Ag–H from 2.45 Å | 16 | 2.470 | 0.0000 | 0.0148 | 0.0161 | 2.451 to 2.479 | 0.0152 to 0.0169 |
| Ag–H from 2.81 Å | 16 | 2.890 | 0.0062 | 0.0202 | 0.0383 | 2.809 to 3.080 | 0.0316 to 0.0481 |
| Li–O | 32 | 1.938 | 0.0031 | 0.0075 | 0.0102 | 1.870 to 2.016 | 0.0078 to 0.0132 |
| Ag–O | 16 | 2.080 | 0.0001 | 0.0026 | 0.0035 | 2.069 to 2.091 | 0.0034 to 0.0036 |

The atoms' vibrations in ordering F2-1, where β is the reduced partition function ratio for a nominal isotope one unit heavier than the element's mean mass
| Element | Kinetic energy at 300 K (meV) | Mean force constant (N/m) | 1000 ln β per mass unit at 300 K | At 600 K |
| --- | --- | --- | --- | --- |
| H | 161.04 | 281 | 2355.28 | 955.13 |
| Li | 53.68 | 91 | 72.58 | 19.54 |
| O | 53.74 | 376 | 34.05 | 11.39 |
| Ag | 40.42 | 150 | 0.58 | 0.15 |

Limits and warnings
The motion is harmonic, so the peaks are symmetric. These values have no error bar of their own.
With the force constants interpolated between the supercell's own wave vectors, ordering F2-2 has imaginary modes down to 0.07i THz, which are left out of any sum that meets them. They may be artefacts of that interpolation.
In ordering F2-1 48% of the rms force at 100 K isn't harmonic, so its values at that temperature and above are rough.
In ordering F2-2 49% of the rms force at 100 K isn't harmonic, so its values at that temperature and above are rough.
No separate long-range electric term is added to the phonons, so the splitting of longitudinal from transverse optical modes is missing at Γ and rough near it.
The Li–H shell has no clear end, as the next distance after 2.487 Å is 2.610 Å.
A shell ends at the widest gap in its distances that begins within 1.35 times the shortest. For loose contacts a small change of structure can move that end far, so their counts and means can't be compared between polymorphs. The Li–H contacts stop at 2.487 Å, and the next is at 2.610 Å. The Ag–H contacts stop at 3.080 Å, and the next is at 3.658 Å.
Hydrogen's ln β is rough, since it is first order in a mass that doubles.

Wall time and hardware
The phonons, the pair distributions and the neutron spectra together, in the learned potential, for ordering F2-1 (48 atoms in the cell): 30 s on one H100 and 20 CPU cores, both shared with up to five other calculations.
The phonons, the pair distributions and the neutron spectra together, in the learned potential, for ordering F2-2 (48 atoms in the cell): 31 s on one H100 and 20 CPU cores, both shared with up to five other calculations.
